# A search for the first reaction for F3-1: Np5Ge4F28

Its self-consistent runs on the compounds without Np, the preliminary ones and those for corrections included. Energies and band edges depend on the cutoff and k-points, and different programs and functionals share no zero
| Program | Functional | Cutoff (eV) | Cell | Å³/atom | k-points | Energy (eV) | Pressure (GPa) | Largest force (eV/Å) |
| --- | --- | --- | --- | --- | --- | --- | --- | --- |
| VASP | r2scan+rvv10 (spin) | 500 | Ge2F8 | 12.204 | 14 | −74.95175 |  | 0.1596 |
| VASP | r2scan+rvv10 | 600 | Ge2F8 | 11.537 | 12 | −74.97482 | −0.029 | 0.0023 |
| VASP | r2scan+rvv10 | 600 | Ge2F8 | 11.537 | 42 | −74.97570 | −0.056 | 0.0019 |
| VASP | r2scan+rvv10 (spin) | 500 | Ge6F16 | 14.131 | 8 | −178.61579 |  | 0.1537 |
| VASP | r2scan+rvv10 | 600 | Ge6F16 | 13.149 | 6 | −178.71531 | 0.048 | 0.0163 |
| VASP | r2scan+rvv10 | 600 | Ge6F16 | 13.149 | 26 | −178.71781 | −0.324 | 0.0198 |
| VASP | r2scan+rvv10 (spin) | 500 | Ge1F4 | 15.865 | 8 | −37.29475 |  | 0.1978 |
| VASP | r2scan+rvv10 | 600 | Ge1F4 | 14.602 | 7 | −37.30974 | −0.041 | 0.0002 |
| VASP | r2scan+rvv10 | 600 | Ge1F4 | 14.602 | 20 | −37.30936 | −0.008 | 0.0012 |
| VASP | r2scan+rvv10 (spin) | 500 | Ge2O4 | 9.317 | 24 | −61.27382 |  | 0.2154 |
| VASP | r2scan+rvv10 | 600 | Ge2O4 | 9.285 | 16 | −61.29690 | −0.192 | 0.0018 |
| VASP | r2scan+rvv10 | 600 | Ge2O4 | 9.285 | 72 | −61.30058 | 0.059 | 0.0069 |
| VASP | r2scan+rvv10 (spin) | 500 | Ge4O4F8 | 10.552 | 14 | −136.09723 |  | 0.2050 |
| VASP | r2scan+rvv10 | 600 | Ge4O4F8 | 10.555 | 8 | −136.11208 | 0.099 | 0.0177 |
| VASP | r2scan+rvv10 | 600 | Ge4O4F8 | 10.555 | 40 | −136.11333 | 0.136 | 0.0178 |
